# Local structure and the atoms' vibrations: La2Cr5O18, polymorph S5

The nominal charges in La2Cr5O18 are La +3, Cr +6 and O -2.

Local structure and the atoms' vibrations of polymorph S5: near contacts, from the learned potential's harmonic phonons
| Pair | Contacts in the primitive cell | Mean length (Å) | Static variance (Å²) | Thermal σ² at 20 K (Å²) | At 300 K | Range of lengths (Å) | Range of σ² at 300 K |
| --- | --- | --- | --- | --- | --- | --- | --- |
| Cr–O | 40 | 1.655 | 0.0034 | 0.0016 | 0.0017 | 1.584 to 1.782 | 0.0014 to 0.0024 |
| La–O | 34 | 2.521 | 0.0032 | 0.0037 | 0.0091 | 2.384 to 2.668 | 0.0055 to 0.0216 |

The atoms' vibrations in S5, where β is the reduced partition function ratio for a nominal isotope one unit heavier than the element's mean mass
| Element | Kinetic energy at 300 K (meV) | Mean force constant (N/m) | 1000 ln β per mass unit at 300 K | At 600 K |
| --- | --- | --- | --- | --- |
| O | 55.44 | 261 | 37.92 | 10.97 |
| Cr | 56.86 | 931 | 13.20 | 3.85 |
| La | 40.25 | 167 | 0.41 | 0.10 |

Limits and warnings
The motion is harmonic, so the peaks are symmetric. These values have no error bar of their own.
In S5 47% of the rms force at 600 K isn't harmonic, so its values at that temperature and above are rough.
No separate long-range electric term is added to the phonons, so the splitting of longitudinal from transverse optical modes is missing at Γ and rough near it.

Wall time and hardware
The phonons, the pair distributions and the neutron spectra together, in the learned potential, for S5 (50 atoms in the cell): 109 s on one H100 and 20 CPU cores, both shared with up to five other calculations.
